# Inelastic neutron scattering: NaB4SbF16, polymorph S17

The nominal charges in NaB4SbF16 are Na +1, B +3, Sb +3 and F -1.

Inelastic neutron scattering of polymorph S17: peaks of a powder's coherent one-phonon spectrum at 20 K, from the learned potential's phonons, averaged over Q from 2 to 10 1/Å
A peak is a bin, 1.29 meV wide, that stands over three combined standard errors above the dip between it and any higher one. The search starts after the first bin that lies wholly above 0.1 THz, and at most the ten highest are listed.
| Energy (meV) | THz | S (fm² per meV and atom) | Standard error of S over ten batches of directions |
| --- | --- | --- | --- |
| 7.1 | 1.72 | 0.3852 | ±0.0073 |
| 18.7 | 4.53 | 0.0850 | ±0.0021 |
| 27.8 | 6.72 | 0.0295 | ±0.0007 |
| 32.9 | 7.97 | 0.0567 | ±0.0015 |
| 43.3 | 10.46 | 0.0263 | ±0.0006 |
| 51.0 | 12.34 | 0.0225 | ±0.0006 |
| 60.1 | 14.53 | 0.0373 | ±0.0004 |
| 63.9 | 15.46 | 0.0240 | ±0.0005 |
| 67.8 | 16.40 | 0.0214 | ±0.0002 |
| 71.7 | 17.34 | 0.0204 | ±0.0005 |

Limits and warnings
The bars cover the sampling alone. Incoherent scattering, absorption, scattering by several phonons and the modes' widths are left out, as is which Q and E an instrument can reach.
With the force constants interpolated between the supercell's own wave vectors, S17 has imaginary modes down to 0.20i THz, which are left out of any sum that meets them. At q = (−1/17, 1/17, −1/17) in the conventional cell's reciprocal axes, interpolation gives 0.20i THz, and a supercell that holds that wave vector gives 0.23 THz. So that mode is an artefact of the interpolation.
In S17 48% of the rms force at 300 K isn't harmonic, so its values at that temperature and above are rough.
No separate long-range electric term is added to the phonons, so the splitting of longitudinal from transverse optical modes is missing at Γ and rough near it.
Neutrons are strongly absorbed by natural B, and that absorption is left out.

Wall time and hardware
The phonons, the pair distributions and the neutron spectra together, in the learned potential, for S17 (22 atoms in the cell): 33 s on one H100 and 20 CPU cores, both shared with up to five other calculations.
